# Searches of neighbouring compositions: Mg5Zn4O2F14

DFT here is VASP in r²SCAN+rVV10. “The potential” is a learned interatomic potential.

Zn3OF4, as DFT relaxed it:
Pmn21; a 3.172, b 12.218, c 4.682, α 90.0, β 90.0, γ 90.0
Zn 2a 0.500 0.715 0.268
Zn 2a 0.000 0.905 0.775
Zn 2a 0.500 0.448 0.199
O 2a 0.500 0.572 0.470
F 2a 0.000 0.029 0.058
F 2a 0.000 0.661 0.014
F 2a 0.000 0.159 0.495
F 2a 0.500 0.220 0.990
Zn has 4 or 6 O/F at 1.93–2.09 Å.

The relaxation of Zn3OF4 on the coarser k-mesh, printed by the script:
step   energy/eV  volume/Å³  force/(eV/Å)  pressure/GPa  cycles
   1  -122.73629    181.379        0.1231         0.267      11
   2   -122.7372    181.054        0.0446        -0.076      15
   3  -122.74178    181.458        0.0275         -0.03      15
   4  -122.74201    181.382        0.0066          0.18      14
   5   -122.7419    181.545        0.0139        -0.214      14
   6  -122.74202    181.444        0.0008          0.05      15

VASP's OSZICAR for Zn3OF4, on the final 7×5×2 k-mesh:
       N       E                     dE             d eps       ncg     rms          rms(c)
DAV:   1    -0.122790451558E+03   -0.12279E+03   -0.25518E+00  6944   0.161E+01    0.150E+00
DAV:   2    -0.122750335666E+03    0.40116E-01   -0.18289E-01  7176   0.113E+01    0.707E-01
DAV:   3    -0.122745086558E+03    0.52491E-02   -0.56612E-02  6872   0.754E+00    0.314E-01
DAV:   4    -0.122744632138E+03    0.45442E-03   -0.10088E-02  5968   0.406E+00    0.154E-01
DAV:   5    -0.122744040930E+03    0.59121E-03   -0.23065E-03  6800   0.197E+00    0.422E-02
DAV:   6    -0.122743913503E+03    0.12743E-03   -0.78104E-04  6704   0.555E-01    0.133E-02
DAV:   7    -0.122743928069E+03   -0.14565E-04   -0.94614E-05  5256   0.130E-01    0.775E-03
DAV:   8    -0.122743920094E+03    0.79743E-05   -0.82985E-06  3648   0.186E-01    0.436E-03
DAV:   9    -0.122743902200E+03    0.17895E-04   -0.61079E-06  3248   0.469E-02    0.180E-03
DAV:  10    -0.122743901138E+03    0.10617E-05   -0.51212E-06  3168   0.507E-02
   1 F= -.12274390E+03 E0= -.12274390E+03  d E =-.177424E-19

Zn3O2F2, as DFT relaxed it:
Pnnm; a 4.746, b 10.317, c 3.230, α 90.0, β 90.0, γ 90.0
Zn 2d 0.500 0.000 0.000
Zn 4g 0.580 0.314 0.000
O 4g 0.195 0.669 0.500
F 4g 0.756 0.060 0.500
Zn has 4 or 6 O/F at 1.94–2.11 Å.

The relaxation of Zn3O2F2 on the coarser k-mesh, printed by the script:
step   energy/eV  volume/Å³  force/(eV/Å)  pressure/GPa  cycles
   1  -114.02023    158.407        0.0971         -0.16      15
   2  -114.02581    158.154        0.0194         0.015      13

VASP's OSZICAR for Zn3O2F2, on the final 7×5×3 k-mesh:
       N       E                     dE             d eps       ncg     rms          rms(c)
DAV:   1    -0.114079094379E+03   -0.11408E+03   -0.16743E+00  6416   0.293E+01    0.156E+00
DAV:   2    -0.114028852725E+03    0.50242E-01   -0.23903E-01  7808   0.120E+01    0.672E-01
DAV:   3    -0.114029702469E+03   -0.84974E-03   -0.74452E-02  7240   0.355E+00    0.432E-01
DAV:   4    -0.114029646654E+03    0.55815E-04   -0.97470E-03  5664   0.351E+00    0.186E-01
DAV:   5    -0.114028720694E+03    0.92596E-03   -0.22794E-03  5840   0.288E+00    0.376E-02
DAV:   6    -0.114028661941E+03    0.58753E-04   -0.86088E-04  6792   0.484E-01    0.220E-02
DAV:   7    -0.114028661357E+03    0.58365E-06   -0.73493E-05  5032   0.153E-01    0.183E-02
DAV:   8    -0.114028651384E+03    0.99734E-05   -0.77177E-06  3416   0.190E-01    0.159E-02
DAV:   9    -0.114028583403E+03    0.67981E-04   -0.52440E-05  6080   0.519E-01    0.141E-02
DAV:  10    -0.114028587593E+03   -0.41902E-05   -0.40138E-05  4432   0.391E-01
   1 F= -.11402859E+03 E0= -.11402859E+03  d E =-.665446E-23

Zn7O2F10, as DFT relaxed it:
Cm; a 29.763, b 3.160, c 4.692, α 90.0, β 90.2, γ 90.0
Zn 2a 0.488 0.500 0.899
Zn 2a 0.445 0.000 0.400
Zn 2a 0.054 0.500 0.333
Zn 2a 0.145 0.000 0.319
Zn 2a 0.300 0.000 0.322
Zn 2a 0.378 0.500 0.830
Zn 2a 0.222 0.500 0.821
O 2a 0.437 0.500 0.631
O 2a 0.496 0.000 0.132
F 2a 0.171 0.500 0.101
F 2a 0.034 0.000 0.592
F 2a 0.351 0.000 0.608
F 2a 0.195 0.000 0.605
F 2a 0.115 0.500 0.526
F 2a 0.084 0.000 0.120
F 2a 0.273 0.500 0.536
F 2a 0.249 0.000 0.036
F 2a 0.326 0.500 0.103
F 2a 0.400 0.000 0.085
Zn has 4 or 6 O/F at 1.93–2.09 Å.

The relaxation of Zn7O2F10 on the coarser k-mesh, printed by the script:
step   energy/eV  volume/Å³  force/(eV/Å)  pressure/GPa  cycles
   1  -144.38152    220.901        0.1944         0.423      11
   2  -144.38996    220.391        0.0376        -0.161      17
   3   -144.3916    220.508        0.0333         0.158      13
   4  -144.39227     220.66        0.0104             0      14

VASP's OSZICAR for Zn7O2F10, on the final 7×5×2 k-mesh:
       N       E                     dE             d eps       ncg     rms          rms(c)
DAV:   1    -0.144505452598E+03   -0.14451E+03   -0.33923E+00 12784   0.310E+01    0.217E+00
DAV:   2    -0.144406882228E+03    0.98570E-01   -0.51296E-01 11448   0.259E+01    0.959E-01
DAV:   3    -0.144395273972E+03    0.11608E-01   -0.16406E-01 11744   0.114E+01    0.398E-01
DAV:   4    -0.144395452680E+03   -0.17871E-03   -0.24338E-02 11376   0.599E+00    0.225E-01
DAV:   5    -0.144394831617E+03    0.62106E-03   -0.71781E-03 10560   0.233E+00    0.784E-02
DAV:   6    -0.144394693395E+03    0.13822E-03   -0.32209E-03 10368   0.131E+00    0.247E-02
DAV:   7    -0.144394760424E+03   -0.67029E-04   -0.58094E-04 11680   0.503E-01    0.185E-02
DAV:   8    -0.144394760480E+03   -0.55603E-07   -0.98888E-05 13232   0.405E-01    0.749E-03
DAV:   9    -0.144394755921E+03    0.45590E-05   -0.70229E-05  9744   0.165E-01    0.665E-03
DAV:  10    -0.144394746055E+03    0.98655E-05   -0.15135E-05  7120   0.143E-01    0.365E-03
DAV:  11    -0.144394744875E+03    0.11805E-05   -0.31780E-05  7904   0.103E-01
   1 F= -.14439474E+03 E0= -.14439474E+03  d E =-.164169E-22

MgZn4OF8, as DFT relaxed it:
C2; a 21.139, b 4.705, c 6.319, α 90.0, β 98.6, γ 90.0
Mg 4c 0.304 0.500 0.151
Zn 4c 0.085 0.512 0.041
Zn 4c 0.196 0.000 0.347
Zn 4c 0.415 0.012 0.456
Zn 4c 0.001 0.086 0.251
O 2b 0.000 0.311 0.500
O 2a 0.000 0.311 0.000
F 4c 0.121 0.279 0.311
F 4c 0.062 0.769 0.281
F 4c 0.232 0.224 0.110
F 4c 0.161 0.778 0.075
F 4c 0.440 0.267 0.220
F 4c 0.378 0.774 0.189
F 4c 0.338 0.276 0.413
F 4c 0.268 0.718 0.379
Mg has 6 F at 1.99–2.02 Å; Zn has 4 or 6 O/F at 1.90–2.08 Å.

The relaxation of MgZn4OF8 on the coarser k-mesh, printed by the script:
step   energy/eV  volume/Å³  force/(eV/Å)  pressure/GPa  cycles
   1  -208.62064     310.89        0.1444          0.34      11
   2  -208.63026    310.664        0.0166         0.092      12

VASP's OSZICAR for MgZn4OF8, on the final 5×4×3 k-mesh:
       N       E                     dE             d eps       ncg     rms          rms(c)
DAV:   1    -0.208686622109E+03   -0.20869E+03   -0.49016E+00 14408   0.240E+01    0.184E+00
DAV:   2    -0.208643179425E+03    0.43443E-01   -0.32330E-01 12488   0.217E+01    0.811E-01
DAV:   3    -0.208640965501E+03    0.22139E-02   -0.67989E-02 16032   0.705E+00    0.380E-01
DAV:   4    -0.208639491003E+03    0.14745E-02   -0.11361E-02 16216   0.199E+00    0.112E-01
DAV:   5    -0.208639263449E+03    0.22755E-03   -0.24627E-03 14600   0.948E-01    0.341E-02
DAV:   6    -0.208639319694E+03   -0.56245E-04   -0.59675E-04 11832   0.351E-01    0.137E-02
DAV:   7    -0.208639308988E+03    0.10706E-04   -0.15367E-04 12904   0.212E-01    0.828E-03
DAV:   8    -0.208639286990E+03    0.21998E-04   -0.24276E-05  9064   0.203E-01    0.391E-03
DAV:   9    -0.208639274343E+03    0.12647E-04   -0.37454E-05  9712   0.139E-01    0.414E-03
DAV:  10    -0.208639279926E+03   -0.55830E-05   -0.64359E-05  9672   0.143E-01
   1 F= -.20863928E+03 E0= -.20863928E+03  d E =-.145046E-22

The lowest states of the two searches for Zn3OF4, in the potential:
group  atoms  Å³/atom  meV/atom
Pmn21     16    11.34       0.0
Cm        24    11.26       9.5
Imm2      24    11.25      10.0
P21       32    11.20      18.3
P2/m      16    11.17      20.9
Cm        24    11.15      21.7
Imm2       8    11.12      23.0
C2/c      16    11.29      34.8
P1        16    11.93      39.5
P21       32    11.26      40.5
P1        16    11.36      42.1
Cmcm      16    12.22      42.2

The lowest of them:
Pmn21; a 3.169, b 12.211, c 4.686, α 90.0, β 90.0, γ 90.0
Zn 2a 0.500 0.715 0.732
Zn 2a 0.000 0.905 0.226
Zn 2a 0.500 0.447 0.798
O 2a 0.500 0.571 0.529
F 2a 0.000 0.027 0.938
F 2a 0.000 0.661 0.983
F 2a 0.000 0.160 0.512
F 2a 0.500 0.219 0.014
Zn has 4 or 6 O/F at 1.93–2.08 Å.

The lowest states of the two searches for Zn5O2F6, in the potential:
group  atoms  Å³/atom  meV/atom
C2/c      26    11.37       0.0
Cm        13    11.74       7.1
Cm        13    11.73       7.1
P21       26    11.33       8.3
R-3m      13    11.88       9.1
R-3m      13    11.89       9.1
C2/m      26    11.56      12.3
C2        26    11.64      13.7
C2/m      13    11.52      17.0
C2/m      13    11.93      17.8
Pc        26    11.31      19.0
Pm        26    11.71      19.1

The lowest of them:
C2/c; a 19.137, b 5.747, c 5.379, α 90.0, β 91.5, γ 90.0
Zn 8f 0.782 0.638 0.201
Zn 8f 0.617 0.663 0.254
Zn 4e 0.000 0.656 0.250
O 8f 0.698 0.156 0.653
F 8f 0.563 0.616 0.919
F 8f 0.555 0.890 0.425
F 8f 0.669 0.619 0.596
Zn has 4 or 6 O/F at 1.90–2.11 Å.

The lowest states of the two searches for Zn7O2F10, in the potential:
group  atoms  Å³/atom  meV/atom
Cm        19    11.63       0.0
Cm        19    11.62       0.0
Cm        19    11.62       1.7
Cm        19    11.62       1.7
Pm        38    11.53       8.0
P1        38    11.48       8.0
Pm        38    11.61       8.4
P1        38    11.48      10.0
P1        38    11.50      11.0
Cm        19    11.41      15.8
Cm        19    11.50      16.2
Cm        19    11.59      16.4

The lowest of them:
Cm; a 29.729, b 3.157, c 4.707, α 90.0, β 90.2, γ 90.0
Zn 2a 0.511 0.500 0.104
Zn 2a 0.555 0.000 0.603
Zn 2a 0.946 0.500 0.668
Zn 2a 0.855 0.000 0.679
Zn 2a 0.700 0.000 0.678
Zn 2a 0.622 0.500 0.170
Zn 2a 0.778 0.500 0.178
O 2a 0.563 0.500 0.372
O 2a 0.505 0.000 0.871
F 2a 0.828 0.500 0.893
F 2a 0.966 0.000 0.410
F 2a 0.649 0.000 0.389
F 2a 0.806 0.000 0.389
F 2a 0.885 0.500 0.479
F 2a 0.917 0.000 0.875
F 2a 0.728 0.500 0.468
F 2a 0.750 0.000 0.969
F 2a 0.673 0.500 0.891
F 2a 0.600 0.000 0.918
Zn has 4 or 6 O/F at 1.93–2.08 Å.

The lowest states of the two searches for Zn9O2F14, in the potential:
group  atoms  Å³/atom  meV/atom
P1        25    11.17       0.0
P1        50    11.15       4.1
P1        50    11.38       6.4
P1        50    11.38       6.5
P-1       25    11.29       6.6
P-1       25    11.23       7.9
P1        25    11.79      10.7
P1        25    11.76      11.0
P1        25    11.58      12.0
P1        25    11.15      14.6
P1        50    11.55      15.6
P1        25    11.23      17.1

The lowest of them:
P1; a 5.236, b 5.770, c 9.721, α 79.6, β 75.4, γ 90.0
Zn 0.078 0.520 0.420
Zn 0.638 0.282 0.360
Zn 0.229 0.531 0.105
Zn 0.962 0.958 0.637
Zn 0.352 0.113 0.864
Zn 0.447 0.699 0.608
Zn 0.849 0.416 0.866
Zn 0.152 0.021 0.332
Zn 0.733 0.850 0.112
O 0.023 0.325 0.279
O 0.181 0.776 0.494
F 0.009 0.802 0.229
F 0.242 0.908 0.747
F 0.741 0.169 0.756
F 0.719 0.674 0.741
F 0.229 0.417 0.755
F 0.540 0.067 0.237
F 0.499 0.564 0.241
F 0.968 0.119 0.983
F 0.248 0.235 0.499
F 0.465 0.340 0.982
F 0.446 0.839 0.005
F 0.706 0.992 0.504
F 0.941 0.610 0.002
F 0.684 0.490 0.501
Zn has 4 to 6 O/F at 1.89–2.20 Å.

The lowest states of the two searches for Zn3O2F2, in the potential:
group  atoms  Å³/atom  meV/atom
Pnnm      14    11.31       0.0
Pnnm      14    11.32       0.0
Pmn21     14    11.43       1.1
Pm        28    11.31       5.9
Pbca      28    11.04      11.0
Pbca      28    11.04      11.0
Pmm2      14    11.30      11.4
Pmm2      14    11.30      11.4
Pc        14    11.29      20.8
Pca21     28    11.30      21.5
Pca21     28    11.30      21.5
C2/c      14    11.53      22.1

The lowest of them:
Pnnm; a 4.736, b 10.349, c 3.232, α 90.0, β 90.0, γ 90.0
Zn 2d 0.500 0.000 0.000
Zn 4g 0.577 0.315 0.000
O 4g 0.197 0.670 0.500
F 4g 0.755 0.059 0.500
Zn has 4 or 6 O/F at 1.95–2.11 Å.

The lowest states of the two searches for MgZn3O2F4, in the potential:
group   atoms  Å³/atom  meV/atom
P21        20    11.17       0.0
P1         30    11.17       0.6
Pmn21      20    11.18       1.1
Pm         10    11.18       1.2
Pm         10    11.18       1.2
Pmn21      20    11.18       1.9
P21212     20    11.13      14.2
P21212     20    11.13      14.2
P-421c     40    11.14      15.8
P1         40    11.16      15.9
C2         20    11.15      17.0
P1         30    11.15      25.2

The lowest of them:
P21; a 6.330, b 4.682, c 7.540, α 90.0, β 90.0, γ 90.0
Mg 2a 0.876 0.520 0.648
Zn 2a 0.877 0.464 0.085
Zn 2a 0.373 0.464 0.087
Zn 2a 0.626 0.029 0.346
O 2a 0.874 0.731 0.884
O 2a 0.625 0.234 0.115
F 2a 0.633 0.280 0.736
F 2a 0.118 0.750 0.556
F 2a 0.369 0.246 0.449
F 2a 0.883 0.781 0.262
Mg has 6 O/F at 1.99–2.04 Å; Zn has 4 or 6 O/F at 1.92–2.10 Å.

The lowest states of the two searches for Mg2Zn3O2F6, in the potential:
group  atoms  Å³/atom  meV/atom
Cm        13    11.51       0.0
P1        26    11.51       0.1
Cm        13    11.53       1.9
P1        26    11.52       8.7
P1        26    11.29      13.8
Cm        13    11.53      16.8
Cm        13    10.89      32.9
P-1       26    10.89      33.3
C2/m      26    10.89      34.1
C2        13    11.36      42.1
P1        13    11.28      43.2
Imm2      13    11.84      44.1

The lowest of them:
Cm; a 20.285, b 3.126, c 4.719, α 90.0, β 91.1, γ 90.0
Mg 2a 0.850 0.500 0.469
Mg 2a 0.959 0.000 0.980
Zn 2a 0.718 0.000 0.485
Zn 2a 0.621 0.500 0.040
Zn 2a 0.558 0.000 0.540
O 2a 0.632 0.000 0.278
O 2a 0.546 0.500 0.772
F 2a 0.923 0.500 0.756
F 2a 0.810 0.000 0.667
F 2a 0.761 0.500 0.281
F 2a 0.992 0.500 0.215
F 2a 0.886 0.000 0.251
F 2a 0.689 0.500 0.743
Mg has 6 O/F at 1.98–2.04 Å; Zn has 4 or 6 O/F at 1.92–2.07 Å.

The lowest states of the two searches for MgZn4OF8, in the potential:
group  atoms  Å³/atom  meV/atom
C2        28    11.10       0.0
C2        28    11.10       0.0
Cm        14    11.11       0.1
Cm        14    11.11       0.1
Cm        28    11.10       0.3
P1        28    11.12       6.0
P1        28    11.11       6.0
P1        28    11.11       6.1
P1        28    11.11       6.2
P1        28    11.11       6.4
Cm        28    11.12       6.6
Cm        28    11.12       6.6

The lowest of them:
C2; a 21.177, b 4.703, c 6.313, α 90.0, β 98.6, γ 90.0
Mg 4c 0.304 0.500 0.151
Zn 4c 0.085 0.512 0.042
Zn 4c 0.196 0.000 0.347
Zn 4c 0.415 0.012 0.456
Zn 4c 0.001 0.082 0.250
O 2b 0.000 0.308 0.500
O 2a 0.000 0.307 0.000
F 4c 0.122 0.282 0.311
F 4c 0.062 0.766 0.281
F 4c 0.233 0.220 0.112
F 4c 0.161 0.784 0.076
F 4c 0.440 0.265 0.220
F 4c 0.378 0.778 0.189
F 4c 0.339 0.282 0.414
F 4c 0.267 0.715 0.379
Mg has 6 F at 1.99–2.02 Å; Zn has 4 or 6 O/F at 1.90–2.07 Å.
